# Charges and bonding: K3AgSe2O6, polymorph F3

Calculated with VASP (r²SCAN+rVV10, r²SCAN and HSE06).

The nominal charges in K3AgSe2O6 are K +1, Ag +1, Se +4 and O -2.

Charges and bonding of K3AgSe2O6 in polymorph F3
Structure: F3-1 (C2/c), 24 atoms, standing for 100% of the weight at 300 K
That share includes any other orderings that were assigned to it
Method: Bader basins of the density in r²SCAN with rVV10, by critic2

Bader charges (e) and basin volumes (Å³), as each element's mean (± is the change with lighter settings and to HSE06, and at least 0.01)
K: +0.85 ± 0.01, nominal charge +1, volume 18.9, sites from +0.84 to +0.86
Ag: +0.62 ± 0.01, nominal charge +1, volume 20.3
Se: +1.90 ± 0.04, nominal charge +4, volume 17.3
O: -1.16 ± 0.02, nominal charge -2, volume 15.7, sites from -1.19 to -1.14
Nominal charges are assumed with the formula, for every polymorph alike, and need not be this structure's oxidation states

Hirshfeld charges (e), as each element's mean
K +0.25, Ag +0.32, Se +0.44, O -0.32

Least density on the line between neighbours (e/Å³), as a mean, with their mean distance and the ELF there
Se–O: 1.41 at 1.71 Å, ELF 0.75
Ag–O: 0.32 at 2.38 Å, ELF 0.09
K–O: 0.11 at 2.75 Å, ELF 0.03
K–Ag: 0.04 at 3.56 Å, ELF 0.02
K–K: 0.02 at 3.62 Å, ELF 0.01

Range of the smooth density's electrostatic energy at the nuclei, among each element's sites (eV; not core levels: no exchange, correlation or one-centre terms)
K 0.22, Ag 0.00, Se 0.00, O 0.18

Wall time and hardware
Rough PBE steps, only to start the orbitals (for the charges), in VASP at 600 eV, 24 atoms of F3-1 (C2/c), 18 k-points, 116 bands: 116 s on 16 CPU cores (AMD EPYC)
r²SCAN+rVV10, self-consistent (for the charges), in VASP at 600 eV, 24 atoms of F3-1 (C2/c), 18 k-points, 116 bands: 214 s on 16 CPU cores (AMD EPYC)
r²SCAN+rVV10, ELF of converged orbitals (for the charges), in VASP at 600 eV, 24 atoms of F3-1 (C2/c), 18 k-points, 116 bands: 13 s on 16 CPU cores (AMD EPYC)
Rough PBE steps, only to start the orbitals (for the charges' error bars), in VASP at 500 eV, 24 atoms of F3-1 (C2/c), 3 k-points, 120 bands: 14 s on 60 CPU cores (Intel(R) Xeon(R) Processor)
r²SCAN, self-consistent (for the charges' error bars), in VASP at 500 eV, 24 atoms of F3-1 (C2/c), 3 k-points, 120 bands: 26 s on 60 CPU cores (Intel(R) Xeon(R) Processor)
HSE06, self-consistent from converged r²SCAN orbitals (for the charges' error bars), in VASP at 500 eV, 24 atoms of F3-1 (C2/c), 3 k-points, 120 bands: 173 s on 60 CPU cores (Intel(R) Xeon(R) Processor)
Bader basins in critic2, 24 atoms of F3-1 (C2/c), grid 80×80×240: 5.0 s with 16 CPU threads (AMD EPYC)
Hirshfeld charges in critic2, 24 atoms of F3-1 (C2/c), grid 80×80×240: 15.6 s with 16 CPU threads (AMD EPYC)
